# Phonons of OsO2 in DFT: Yb2Os3S8O24

Calculated with VASP (r²SCAN+rVV10) and phonopy.

## The displacements

| Run | Atom | Displacement (Å) | Energy above the undisplaced cell (meV) | Restoring force over displacement (eV/Å²) | Electronic steps |
| --- | --- | --- | --- | --- | --- |
| 1 | O 1 | 0.0163 0.0000 0.0117 | 3.41 | 18.207 | 17 |
| 2 | Os 65 | 0.0163 0.0000 0.0117 | 7.04 | 35.628 | 17 |
| 3 | O 1 | −0.0163 0.0000 −0.0117 | 3.60 | 17.599 | 18 |
| 4 | Os 65 | −0.0163 0.0000 −0.0117 | 7.04 | 35.615 | 17 |

## The run that the report quotes

```
DAV:  11    -0.219695775084E+04   -0.40138E-03   -0.32319E-03 21248   0.167E-01    0.360E-01
DAV:  12    -0.219695725978E+04    0.49106E-03   -0.10906E-03 21144   0.102E-01    0.225E-01
DAV:  13    -0.219695732298E+04   -0.63207E-04   -0.40603E-04 20616   0.580E-02    0.129E-01
DAV:  14    -0.219695733798E+04   -0.14998E-04   -0.26844E-04 21400   0.520E-02    0.682E-02
DAV:  15    -0.219695729988E+04    0.38103E-04   -0.93029E-05 21088   0.325E-02    0.269E-02
DAV:  16    -0.219695730888E+04   -0.89970E-05   -0.22329E-05 16856   0.124E-02    0.191E-02
DAV:  17    -0.219695730907E+04   -0.19631E-06   -0.38362E-06  9752   0.810E-03
   1 F= -.21969573E+04 E0= -.21968707E+04  d E =-.173258E+00
```

```
  FREE ENERGIE OF THE ION-ELECTRON SYSTEM (eV)
  ---------------------------------------------------
  free  energy   TOTEN  =     -2196.95730907 eV

  energy  without entropy=    -2196.78405095  energy(sigma->0) =    -2196.87068001
 POSITION                                       TOTAL-FORCE (eV/Angst)
 -----------------------------------------------------------------------------------
     -7.53913      1.37389      6.38983         0.008794      0.009762      0.001141
      1.37389      1.37389      3.19492         0.013611      0.008150     -0.000369
      1.37389      1.37389      6.38983         0.009228      0.008696     -0.000566
      1.37389      1.37389      9.58475         0.008877      0.006873     -0.001377
     -3.08262      1.37389      6.38983         0.008485      0.008945     -0.003010
     -3.08262      1.37389      9.58475         0.006404      0.010237     -0.006785
      5.83040      1.37389      6.38983         0.009263      0.008664     -0.001459
     -3.08262      1.37389      3.19492         0.010686      0.014459     -0.004777
      1.37389      5.83040     12.77966        -0.096438     -0.047532     -0.029058
     -7.53913      5.83040      9.58475         0.006308      0.006700      0.000848
      1.37389      5.83040      6.38983         0.007857      0.009543      0.002232
      1.37389      5.83040      9.58475         0.011601      0.011890     -0.001629
     -3.08262      5.83040      6.38983         0.008275      0.007449     -0.000619
     -3.08262      5.83040      9.58475         0.006966      0.006731     -0.002334
     -3.08262      5.83040     12.77966         0.008229      0.005473      0.001044
      5.83040      5.83040      9.58475         0.007748      0.011020      0.000511
      0.85436      3.60215     14.37712        -0.083718      0.038783     -0.095760
      0.85436      3.60215      4.79237        -0.011083      0.009326     -0.002791
      0.85436      3.60215      7.98729        -0.008721      0.006892     -0.002665
      0.85436      3.60215     11.18221        -0.060775      0.016144     -0.051281
     -3.60215      3.60215      7.98729        -0.008164      0.007930     -0.000746
     -3.60215      3.60215     11.18221        -0.006245      0.012746      0.001074
      5.31087      3.60215      7.98729        -0.010874      0.013303     -0.000011
      5.31087      3.60215     11.18221        -0.008981      0.009102      0.000492
      0.85436      8.05866     14.37712        -0.006329      0.009233     -0.001579
      0.85436      8.05866     17.57204        -0.008574      0.008818      0.000078
      0.85436      8.05866      7.98729        -0.007341      0.007930      0.000273
      0.85436      8.05866     11.18221        -0.006760      0.005718      0.002038
      5.31087      8.05866     14.37712        -0.010008      0.008366     -0.001793
     -3.60215      8.05866     11.18221        -0.014124      0.008049     -0.001944
     -3.60215      8.05866     14.37712        -0.016475      0.010503      0.002197
      5.31087      8.05866     11.18221        -0.009322      0.008046     -0.002954
     -5.31087      0.85436      7.98729         0.002977     -0.008722     -0.002037
      3.60215      0.85436      4.79237         0.007255     -0.008494     -0.001348
      3.60215      0.85436      7.98729         0.007494     -0.009097     -0.003477
     -5.31087      0.85436      4.79237        -0.000205     -0.005658      0.001793
     -0.85436      0.85436      7.98729         0.008708     -0.008678     -0.000645
     -0.85436      0.85436     11.18221         0.010931     -0.008167     -0.000939
     -0.85436      0.85436      1.59746         0.011343     -0.012318      0.001354
     -0.85436      0.85436      4.79237         0.009687     -0.009307      0.000992
     -5.31087      5.31087      7.98729         0.010601     -0.004336     -0.000118
     -5.31087      5.31087     11.18221         0.009065     -0.009049      0.000493
      3.60215      5.31087      7.98729         0.008441     -0.008079      0.000513
      3.60215      5.31087     11.18221         0.007495     -0.004843     -0.000033
     -0.85436      5.31087      7.98729         0.006904     -0.008663     -0.002748
     -0.85436      5.31087     11.18221        -0.074581      0.030119     -0.109927
     -0.85436      5.31087     14.37712        -0.045336      0.000325     -0.050101
     -0.85436      5.31087      4.79237         0.008710     -0.010405     -0.001967
     -5.83040      3.08262      6.38983        -0.007909     -0.011265      0.001390
     -5.83040      3.08262      9.58475        -0.010630     -0.010983     -0.002124
      3.08262      3.08262      6.38983        -0.008354     -0.009209     -0.000648
      3.08262      3.08262      9.58475        -0.008709     -0.005504      0.000451
     -1.37389      3.08262      6.38983        -0.009715     -0.007976      0.001795
     -1.37389      3.08262      9.58475        -0.010926     -0.010573      0.001288
     -1.37389      3.08262     12.77966        -0.120192     -0.071991     -0.028359
     -1.37389      3.08262      3.19492        -0.005731     -0.005266     -0.000787
      3.08262      7.53913     12.77966        -0.008082     -0.008659     -0.000662
     -5.83040      7.53913      9.58475        -0.010677     -0.007036     -0.007631
     -5.83040      7.53913     12.77966        -0.009393     -0.008980     -0.002516
      3.08262      7.53913      9.58475        -0.006401     -0.002673     -0.004997
     -1.37389      7.53913      6.38983        -0.007404     -0.007951     -0.000691
     -1.37389      7.53913      9.58475        -0.003380     -0.008848     -0.000454
     -1.37389      7.53913     12.77966        -0.007748     -0.006689      0.001295
     -1.37389      7.53913     15.97458        -0.008422     -0.010252     -0.001286
     -0.01625      4.45651     12.76801         0.523899      0.020518      0.491735
      0.00000      4.45651      3.19492         0.021582      0.001531     -0.066412
      0.00000      4.45651      6.38983        -0.001620     -0.002232      0.001055
      0.00000      4.45651      9.58475         0.021327      0.002369     -0.067386
     -4.45651      4.45651      6.38983        -0.002883      0.000821      0.000995
     -4.45651      4.45651      9.58475        -0.000834      0.000174     -0.001072
      4.45651      4.45651      6.38983        -0.003187      0.000816      0.001448
      4.45651      4.45651      9.58475        -0.001798     -0.004036     -0.001913
      0.00000      0.00000      6.38983        -0.000592      0.001134      0.001267
      0.00000      0.00000      9.58475        -0.001752     -0.001346      0.001596
      0.00000      0.00000      0.00000        -0.000636      0.000811      0.001115
      0.00000      0.00000      3.19492        -0.005943     -0.002312     -0.004481
      4.45651      0.00000      6.38983        -0.000618     -0.001663      0.002628
     -4.45651      0.00000      3.19492        -0.000172     -0.003742      0.004544
     -4.45651      0.00000      6.38983         0.005178      0.002253      0.002787
      4.45651      0.00000      3.19492        -0.000114     -0.003812      0.004534
     -6.68477      2.22826      7.98729        -0.023777      0.039089     -0.004075
      2.22826      2.22826      4.79237         0.001748     -0.000516      0.001788
      2.22826      2.22826      7.98729        -0.002203      0.003742      0.003001
      2.22826      2.22826     11.18221         0.009932      0.005928      0.010136
     -2.22826      2.22826      7.98729        -0.000415     -0.001975      0.005107
     -2.22826      2.22826     11.18221        -0.011575     -0.028071     -0.021780
      6.68477      2.22826      7.98729        -0.002082     -0.017966      0.026902
     -2.22826      2.22826      4.79237         0.000267     -0.001088     -0.000018
      2.22826      6.68477     14.37712        -0.011748     -0.027382     -0.020390
     -6.68477      6.68477     11.18221        -0.000714     -0.002046      0.005185
      2.22826      6.68477      7.98729         0.000229     -0.001410     -0.000229
      2.22826      6.68477     11.18221        -0.001981     -0.018158      0.025704
     -2.22826      6.68477      7.98729         0.001916     -0.000220      0.001898
     -2.22826      6.68477     11.18221        -0.023687      0.040473     -0.003687
     -2.22826      6.68477     14.37712         0.010124      0.006056      0.008966
      6.68477      6.68477     11.18221        -0.002087      0.003537      0.002758
 -----------------------------------------------------------------------------------
    total drift:                               -0.000601      0.000701     -0.000973
```

## Frequencies at the wave vectors that the supercell holds, in THz

(0.000, 0.500, 0.500): 1.69 1.69 3.62 3.62 6.73 6.73 9.33 9.33 14.55 14.55 16.62 16.62 18.34 18.34 19.92 19.92 21.79 21.79

(−0.250, −0.250, −0.250): 3.00 4.31 5.26 6.34 6.35 6.84 9.54 11.17 12.28 12.56 16.12 16.73 17.14 17.82 19.84 19.96 21.25 21.70

(0.000, 0.000, 0.500): 3.37 3.37 4.70 4.70 5.40 5.40 10.04 10.04 12.64 12.64 15.78 15.78 17.60 17.60 19.97 19.97 21.70 21.70

(0.500, 0.500, 0.000): 4.79 4.79 5.35 5.35 8.50 8.50 9.50 9.50 13.35 13.35 16.50 16.50 17.41 17.41 19.83 19.83 20.81 20.81

(0.500, 0.500, 0.500): 5.06 5.06 5.30 5.30 8.11 8.11 10.36 10.36 11.01 11.01 16.15 16.15 17.24 17.24 19.59 19.59 20.68 20.68

(0.500, 0.000, 0.000): 5.22 5.22 5.48 5.48 8.28 8.28 10.93 10.93 11.74 11.74 15.61 15.61 17.21 17.21 19.64 19.64 20.52 20.52
